# Thermal expansion and heat capacity: Cs15Na3Nb2V2AsPO24, polymorph S321

The nominal charges in Cs15Na3Nb2V2AsPO24 are Cs +1, Na +1, Nb +5, V +5, As +5, P +5 and O -2.

Thermal expansion and heat capacity of polymorph S321, from harmonic phonons in the learned potential
| At 300 K | Value | Error bar | The bar covers |
| --- | --- | --- | --- |
| Volume expansion, first order (10⁻⁶/K) | 76.2 | ±11.9 | supercell, mesh and strain; the two theories |
| Volume expansion, quasi-harmonic over volume (10⁻⁶/K) | 87.6 | ±11.4 | the two theories; the fit's range |
| Grüneisen parameter, αBV/Cv | 1.58 | ±0.25 | supercell, mesh and strain; the two theories |
| Cp (J/(K mol of atoms)) | 21.34 | ±0.36 | supercell, mesh and strain; the expansion's bar |
| Vibrational entropy (J/(K mol of atoms)) | 33.40 | ±0.01 | supercell, mesh and strain |
| Static bulk modulus (GPa) | 33.4 | ±0.1 | supercell, mesh and strain |
| Bulk modulus, quasi-harmonic over volume (GPa) | 28.7 | ±0.2 | the fit's range |
| Cp (J/(g K)) | 0.361 | ±0.006 | supercell, mesh and strain; the expansion's bar |
| Debye temperature of the hot limit, from the mean square frequency (K) | 724 | not calculated | nothing |

Linear expansion of S321 at 300 K, to first order (10⁻⁶/K)
| Run | Along a | Along b | Along c | Least principal value | Middle | Greatest |
| --- | --- | --- | --- | --- | --- | --- |
| Main | 25.2 | 35.9 | 18.5 | 11.4 | 26.8 | 38.0 |
| Repeated with other settings | 22.9 | 36.5 | 22.3 | −12.6 | 36.0 | 56.1 |

Against temperature
| T (K) | Volume expansion, first order (10⁻⁶/K) | Volume expansion, quasi-harmonic over volume (10⁻⁶/K) | Cp, first order (J/(g K)) | Bulk modulus, quasi-harmonic over volume (GPa) |
| --- | --- | --- | --- | --- |
| 100 | 64.9 | 65.5 | 0.236 | 32.1 |
| 200 | 73.4 | 79.0 | 0.316 | 30.5 |
| 300 | 76.2 | 87.6 | 0.361 | 28.7 |
| 400 | 77.6 | 95.9 | 0.389 | 26.9 |
| 600 | 78.8 | 115.7 | 0.423 | 23.1 |

Sources of the error bar on the first-order volume expansion of S321, added in quadrature
| Source | Arithmetic | Change (10⁻⁶/K) |
| --- | --- | --- |
| supercell, mesh and strain | 79.51 − 76.17 | 3.34 |
| the two theories | 87.57 − 76.17 | 11.40 |

Limits and warnings
No bar covers anharmonicity beyond the quasi-harmonic level or the functional's error.
The two runs' linear values differ by over half of their range, so the anisotropy isn't resolved.
With the force constants interpolated between the supercell's own wave vectors, S321 has imaginary modes down to 0.06i THz, which are left out of any sum that meets them. At q = (0, 0, 1/2) in the conventional cell's reciprocal axes, interpolation gives 0.06i THz, and a supercell that holds that wave vector gives 0.28 THz. So that mode is an artefact of the interpolation.
In S321 46% of the rms force at 300 K isn't harmonic, so its values at that temperature and above are rough.
No separate long-range electric term is added to the phonons, so the splitting of longitudinal from transverse optical modes is missing at Γ and rough near it.
Values above room temperature assume that the phase survives.

Wall time and hardware
The relaxation and the phonons at rest, under strain and at each volume, with their tests, in the learned potential, for S321 (48 atoms in the cell): 144 s on one H100 and 20 CPU cores, both shared with up to five other calculations.
